# Charges and bonding: SiMo3H22, polymorph S104

Calculated with VASP (r²SCAN+rVV10 and r²SCAN).

The nominal charges in SiMo3H22 are Si +4, Mo +6 and H -1.

Charges and bonding of SiMo3H22 in polymorph S104
Structure: S104 (P1), 52 atoms
Method: Bader basins of the density in r²SCAN with rVV10, by critic2

Bader charges (e) and basin volumes (Å³), as each element's mean (± is the change with lighter settings, and at least 0.01)
Si: -0.43 ± 0.02, nominal charge +4, volume 12.6
Mo: +0.75 ± 0.01, nominal charge +6, volume 14.4, sites from +0.47 to +0.89
H: -0.08 ± 0.01, nominal charge -1, volume 10.7, sites from -0.40 to +0.02
Nominal charges are assumed with the formula, for every polymorph alike, and need not be this structure's oxidation states

Hirshfeld charges (e), as each element's mean
Si -0.26, Mo +0.25, H -0.02

Least density on the line between neighbours (e/Å³), as a mean, with their mean distance and the ELF there
H–H: 1.85 at 0.74 Å, ELF 1.00
Mo–H: 0.52 at 1.90 Å, ELF 0.37
Si–Mo: 0.42 at 2.54 Å, ELF 0.45
Si–Si: 0.39 at 2.51 Å, ELF 0.58
Mo–Mo: 0.34 at 2.97 Å, ELF 0.38
Only the outer shell of Si counts in this ELF, which raises it beside that element even where a bond is ionic. A high value there doesn't show covalent bonding.

Range of the smooth density's electrostatic energy at the nuclei, among each element's sites (eV; not core levels: no exchange, correlation or one-centre terms)
Si 0.00, Mo 0.56, H 1.08

Wall time and hardware
Rough PBE steps, only to start the orbitals (for the charges), in VASP at 600 eV, 52 atoms of S104 (P1), 68 k-points, 116 bands: 972 s on 16 CPU cores (Intel(R) Xeon(R) Processor)
r²SCAN+rVV10, self-consistent (for the charges), in VASP at 600 eV, 52 atoms of S104 (P1), 68 k-points, 116 bands: 1469 s on 16 CPU cores (Intel(R) Xeon(R) Processor)
r²SCAN+rVV10, ELF of converged orbitals (for the charges), in VASP at 600 eV, 52 atoms of S104 (P1), 68 k-points, 116 bands: 22 s on 16 CPU cores (Intel(R) Xeon(R) Processor)
Rough PBE steps, only to start the orbitals (for the charges' error bars), in VASP at 500 eV, 52 atoms of S104 (P1), 16 k-points, 115 bands: 105 s on 16 CPU cores (Intel(R) Xeon(R) Processor)
r²SCAN, self-consistent (for the charges' error bars), in VASP at 500 eV, 52 atoms of S104 (P1), 16 k-points, 115 bands: 180 s on 16 CPU cores (Intel(R) Xeon(R) Processor)
Bader basins in critic2, 52 atoms of S104 (P1), grid 72×72×400: 5.6 s with 16 CPU threads (Intel(R) Xeon(R) Processor)
Hirshfeld charges in critic2, 52 atoms of S104 (P1), grid 72×72×400: 12.0 s with 16 CPU threads (Intel(R) Xeon(R) Processor)
